# Phonons of F2-1 in DFT: KY6AgAuBr21

Calculated with VASP (r²SCAN+rVV10) and phonopy.

## The displacements

| Run | Atom | Displacement (Å) | Energy above the undisplaced cell (meV) | Restoring force over displacement (eV/Å²) | Electronic steps |
| --- | --- | --- | --- | --- | --- |
| 1 | K 1 | 0.0200 −0.0001 0.0001 | 0.59 | 2.834 | 13 |
| 2 | K 1 | 0.0050 0.0194 0.0000 | 0.49 | 2.376 | 17 |
| 3 | K 1 | 0.0022 0.0023 0.0197 | 0.60 | 2.715 | 17 |
| 4 | K 2 | 0.0200 −0.0001 0.0001 | 0.57 | 2.810 | 15 |
| 5 | K 2 | 0.0050 0.0194 0.0000 | 0.47 | 2.535 | 13 |
| 6 | K 2 | 0.0022 0.0023 0.0197 | 0.51 | 2.769 | 17 |
| 7 | Br 3 | 0.0200 −0.0001 0.0001 | 0.44 | 2.163 | 13 |
| 8 | Br 3 | 0.0050 0.0194 0.0000 | 1.31 | 6.171 | 13 |
| 9 | Br 3 | 0.0022 0.0023 0.0197 | 0.42 | 2.179 | 13 |
| 10 | Br 4 | 0.0200 −0.0001 0.0001 | 0.84 | 4.470 | 13 |
| 11 | Br 4 | 0.0050 0.0194 0.0000 | 0.68 | 2.967 | 13 |
| 12 | Br 4 | 0.0022 0.0023 0.0197 | 0.49 | 2.542 | 13 |
| 13 | Br 5 | 0.0200 −0.0001 0.0001 | 0.83 | 3.659 | 13 |
| 14 | Br 5 | 0.0050 0.0194 0.0000 | 0.44 | 3.691 | 15 |
| 15 | Br 5 | 0.0022 0.0023 0.0197 | 1.50 | 6.772 | 13 |
| 16 | Br 6 | 0.0200 −0.0001 0.0001 | 0.53 | 2.532 | 15 |
| 17 | Br 6 | 0.0050 0.0194 0.0000 | 1.23 | 6.378 | 17 |
| 18 | Br 6 | 0.0022 0.0023 0.0197 | 0.25 | 1.076 | 13 |
| 19 | Br 7 | 0.0200 −0.0001 0.0001 | 0.50 | 2.404 | 17 |
| 20 | Br 7 | 0.0050 0.0194 0.0000 | 1.00 | 5.170 | 13 |
| 21 | Br 7 | 0.0022 0.0023 0.0197 | 0.84 | 4.373 | 13 |
| 22 | Br 8 | 0.0200 −0.0001 0.0001 | 0.99 | 4.987 | 17 |
| 23 | Br 8 | 0.0050 0.0194 0.0000 | 0.37 | 1.451 | 17 |
| 24 | Br 8 | 0.0022 0.0023 0.0197 | 0.90 | 5.536 | 17 |
| 25 | Br 9 | 0.0200 −0.0001 0.0001 | 0.84 | 4.013 | 13 |
| 26 | Br 9 | 0.0050 0.0194 0.0000 | 1.03 | 4.962 | 13 |
| 27 | Br 9 | 0.0022 0.0023 0.0197 | 0.72 | 3.999 | 13 |
| 28 | Br 10 | 0.0200 −0.0001 0.0001 | 1.06 | 5.071 | 13 |
| 29 | Br 10 | 0.0050 0.0194 0.0000 | 0.35 | 1.363 | 15 |
| 30 | Br 10 | 0.0022 0.0023 0.0197 | 0.90 | 4.787 | 13 |
| 31 | Br 11 | 0.0200 −0.0001 0.0001 | 0.77 | 3.583 | 13 |
| 32 | Br 11 | 0.0050 0.0194 0.0000 | 0.90 | 4.441 | 17 |
| 33 | Br 11 | 0.0022 0.0023 0.0197 | 0.92 | 4.433 | 16 |
| 34 | Br 12 | 0.0200 −0.0001 0.0001 | 0.88 | 5.525 | 13 |
| 35 | Br 12 | 0.0050 0.0194 0.0000 | 0.54 | 1.410 | 13 |
| 36 | Br 12 | 0.0022 0.0023 0.0197 | 0.75 | 5.280 | 13 |
| 37 | Br 13 | 0.0200 −0.0001 0.0001 | 0.50 | 2.576 | 13 |
| 38 | Br 13 | 0.0050 0.0194 0.0000 | 0.90 | 4.745 | 13 |
| 39 | Br 13 | 0.0022 0.0023 0.0197 | 1.26 | 5.373 | 16 |
| 40 | Br 14 | 0.0200 −0.0001 0.0001 | 0.96 | 4.809 | 13 |
| 41 | Br 14 | 0.0050 0.0194 0.0000 | 0.25 | 1.698 | 16 |
| 42 | Br 14 | 0.0022 0.0023 0.0197 | 1.13 | 4.864 | 13 |
| 43 | Br 15 | 0.0200 −0.0001 0.0001 | 0.77 | 4.228 | 13 |
| 44 | Br 15 | 0.0050 0.0194 0.0000 | 1.28 | 5.256 | 17 |
| 45 | Br 15 | 0.0022 0.0023 0.0197 | 0.28 | 1.461 | 15 |
| 46 | Br 16 | 0.0200 −0.0001 0.0001 | 0.86 | 4.237 | 13 |
| 47 | Br 16 | 0.0050 0.0194 0.0000 | 0.87 | 5.446 | 13 |
| 48 | Br 16 | 0.0022 0.0023 0.0197 | 0.30 | 1.440 | 15 |
| 49 | Br 17 | 0.0200 −0.0001 0.0001 | 0.43 | 2.340 | 13 |
| 50 | Br 17 | 0.0050 0.0194 0.0000 | 1.17 | 5.562 | 17 |
| 51 | Br 17 | 0.0022 0.0023 0.0197 | 0.46 | 2.747 | 15 |
| 52 | Br 18 | 0.0200 −0.0001 0.0001 | 0.69 | 4.628 | 17 |
| 53 | Br 18 | 0.0050 0.0194 0.0000 | 0.74 | 3.072 | 15 |
| 54 | Br 18 | 0.0022 0.0023 0.0197 | 0.67 | 3.585 | 17 |
| 55 | Br 19 | 0.0200 −0.0001 0.0001 | 0.96 | 4.152 | 13 |
| 56 | Br 19 | 0.0050 0.0194 0.0000 | 0.55 | 3.188 | 17 |
| 57 | Br 19 | 0.0022 0.0023 0.0197 | 0.59 | 2.593 | 13 |
| 58 | Br 20 | 0.0200 −0.0001 0.0001 | 0.49 | 2.322 | 17 |
| 59 | Br 20 | 0.0050 0.0194 0.0000 | 1.05 | 5.752 | 17 |
| 60 | Br 20 | 0.0022 0.0023 0.0197 | 0.60 | 2.616 | 13 |
| 61 | Br 21 | 0.0200 −0.0001 0.0001 | 0.52 | 2.720 | 17 |
| 62 | Br 21 | 0.0050 0.0194 0.0000 | 0.87 | 4.285 | 13 |
| 63 | Br 21 | 0.0022 0.0023 0.0197 | 0.99 | 5.315 | 13 |
| 64 | Br 22 | 0.0200 −0.0001 0.0001 | 0.96 | 4.903 | 16 |
| 65 | Br 22 | 0.0050 0.0194 0.0000 | 0.45 | 1.655 | 15 |
| 66 | Br 22 | 0.0022 0.0023 0.0197 | 0.82 | 5.081 | 16 |
| 67 | Br 23 | 0.0200 −0.0001 0.0001 | 0.55 | 2.644 | 13 |
| 68 | Br 23 | 0.0050 0.0194 0.0000 | 1.23 | 5.040 | 13 |
| 69 | Br 23 | 0.0022 0.0023 0.0197 | 0.59 | 5.025 | 15 |
| 70 | Br 24 | 0.0200 −0.0001 0.0001 | 1.15 | 5.042 | 13 |
| 71 | Br 24 | 0.0050 0.0194 0.0000 | 0.20 | 1.561 | 15 |
| 72 | Br 24 | 0.0022 0.0023 0.0197 | 1.14 | 5.085 | 15 |
| 73 | Br 25 | 0.0200 −0.0001 0.0001 | 0.52 | 2.720 | 15 |
| 74 | Br 25 | 0.0050 0.0194 0.0000 | 0.74 | 4.538 | 17 |
| 75 | Br 25 | 0.0022 0.0023 0.0197 | 1.48 | 4.912 | 13 |
| 76 | Br 26 | 0.0200 −0.0001 0.0001 | 1.07 | 5.554 | 13 |
| 77 | Br 26 | 0.0050 0.0194 0.0000 | 0.29 | 1.534 | 17 |
| 78 | Br 26 | 0.0022 0.0023 0.0197 | 1.12 | 5.541 | 17 |
| 79 | Br 27 | 0.0200 −0.0001 0.0001 | 0.56 | 2.599 | 17 |
| 80 | Br 27 | 0.0050 0.0194 0.0000 | 0.91 | 4.647 | 16 |
| 81 | Br 27 | 0.0022 0.0023 0.0197 | 1.14 | 5.025 | 15 |
| 82 | Br 28 | 0.0200 −0.0001 0.0001 | 1.06 | 5.209 | 13 |
| 83 | Br 28 | 0.0050 0.0194 0.0000 | 0.22 | 1.548 | 13 |
| 84 | Br 28 | 0.0022 0.0023 0.0197 | 1.24 | 5.199 | 16 |
| 85 | Br 29 | 0.0200 −0.0001 0.0001 | 0.68 | 3.695 | 13 |
| 86 | Br 29 | 0.0050 0.0194 0.0000 | 1.26 | 5.232 | 15 |
| 87 | Br 29 | 0.0022 0.0023 0.0197 | 0.25 | 1.493 | 13 |
| 88 | Br 30 | 0.0200 −0.0001 0.0001 | 0.82 | 3.811 | 13 |
| 89 | Br 30 | 0.0050 0.0194 0.0000 | 0.75 | 4.901 | 15 |
| 90 | Br 30 | 0.0022 0.0023 0.0197 | 0.35 | 1.501 | 17 |
| 91 | Br 31 | 0.0200 −0.0001 0.0001 | 1.92 | 9.453 | 16 |
| 92 | Br 31 | 0.0050 0.0194 0.0000 | 0.78 | 4.042 | 13 |
| 93 | Br 31 | 0.0022 0.0023 0.0197 | 0.69 | 2.231 | 17 |
| 94 | Br 32 | 0.0200 −0.0001 0.0001 | 0.71 | 4.032 | 15 |
| 95 | Br 32 | 0.0050 0.0194 0.0000 | 1.09 | 4.528 | 17 |
| 96 | Br 32 | 0.0022 0.0023 0.0197 | 1.33 | 6.594 | 13 |
| 97 | Br 33 | 0.0200 −0.0001 0.0001 | 0.88 | 4.237 | 16 |
| 98 | Br 33 | 0.0050 0.0194 0.0000 | 0.66 | 3.235 | 13 |
| 99 | Br 33 | 0.0022 0.0023 0.0197 | 0.54 | 2.608 | 15 |
| 100 | Br 34 | 0.0200 −0.0001 0.0001 | 1.92 | 9.033 | 15 |
| 101 | Br 34 | 0.0050 0.0194 0.0000 | 0.79 | 4.421 | 16 |
| 102 | Br 34 | 0.0022 0.0023 0.0197 | 0.43 | 1.672 | 13 |
| 103 | Br 35 | 0.0200 −0.0001 0.0001 | 0.48 | 2.411 | 14 |
| 104 | Br 35 | 0.0050 0.0194 0.0000 | 0.97 | 4.643 | 17 |
| 105 | Br 35 | 0.0022 0.0023 0.0197 | 0.84 | 4.946 | 16 |
| 106 | Br 36 | 0.0200 −0.0001 0.0001 | 0.91 | 4.582 | 13 |
| 107 | Br 36 | 0.0050 0.0194 0.0000 | 0.43 | 1.770 | 16 |
| 108 | Br 36 | 0.0022 0.0023 0.0197 | 0.71 | 4.350 | 16 |
| 109 | Br 37 | 0.0200 −0.0001 0.0001 | 0.69 | 3.583 | 13 |
| 110 | Br 37 | 0.0050 0.0194 0.0000 | 1.01 | 5.132 | 13 |
| 111 | Br 37 | 0.0022 0.0023 0.0197 | 0.74 | 4.033 | 17 |
| 112 | Br 38 | 0.0200 −0.0001 0.0001 | 1.04 | 5.084 | 13 |
| 113 | Br 38 | 0.0050 0.0194 0.0000 | 0.20 | 1.390 | 13 |
| 114 | Br 38 | 0.0022 0.0023 0.0197 | 1.06 | 5.429 | 15 |
| 115 | Br 39 | 0.0200 −0.0001 0.0001 | 0.64 | 3.149 | 15 |
| 116 | Br 39 | 0.0050 0.0194 0.0000 | 1.03 | 5.291 | 13 |
| 117 | Br 39 | 0.0022 0.0023 0.0197 | 1.05 | 5.030 | 15 |
| 118 | Br 40 | 0.0200 −0.0001 0.0001 | 0.95 | 4.953 | 13 |
| 119 | Br 40 | 0.0050 0.0194 0.0000 | 0.23 | 1.339 | 13 |
| 120 | Br 40 | 0.0022 0.0023 0.0197 | 1.10 | 5.454 | 16 |
| 121 | Br 41 | 0.0200 −0.0001 0.0001 | 0.52 | 2.645 | 13 |
| 122 | Br 41 | 0.0050 0.0194 0.0000 | 0.76 | 3.798 | 16 |
| 123 | Br 41 | 0.0022 0.0023 0.0197 | 1.08 | 5.156 | 13 |
| 124 | Br 42 | 0.0200 −0.0001 0.0001 | 1.08 | 5.424 | 13 |
| 125 | Br 42 | 0.0050 0.0194 0.0000 | 0.21 | 1.256 | 17 |
| 126 | Br 42 | 0.0022 0.0023 0.0197 | 1.12 | 5.315 | 14 |
| 127 | Br 43 | 0.0200 −0.0001 0.0001 | 0.84 | 4.324 | 17 |
| 128 | Br 43 | 0.0050 0.0194 0.0000 | 1.23 | 5.036 | 16 |
| 129 | Br 43 | 0.0022 0.0023 0.0197 | 0.29 | 1.510 | 15 |
| 130 | Br 44 | 0.0200 −0.0001 0.0001 | 0.82 | 3.769 | 13 |
| 131 | Br 44 | 0.0050 0.0194 0.0000 | 0.95 | 5.736 | 13 |
| 132 | Br 44 | 0.0022 0.0023 0.0197 | 0.25 | 1.524 | 15 |
| 133 | Y 45 | 0.0200 −0.0001 0.0001 | 1.60 | 8.045 | 17 |
| 134 | Y 45 | 0.0050 0.0194 0.0000 | 1.88 | 9.678 | 13 |
| 135 | Y 45 | 0.0022 0.0023 0.0197 | 1.61 | 8.389 | 13 |
| 136 | Y 46 | 0.0200 −0.0001 0.0001 | 1.75 | 8.470 | 17 |
| 137 | Y 46 | 0.0050 0.0194 0.0000 | 1.27 | 7.398 | 17 |
| 138 | Y 46 | 0.0022 0.0023 0.0197 | 1.88 | 9.338 | 13 |
| 139 | Y 47 | 0.0200 −0.0001 0.0001 | 1.67 | 8.676 | 17 |
| 140 | Y 47 | 0.0050 0.0194 0.0000 | 1.77 | 8.793 | 13 |
| 141 | Y 47 | 0.0022 0.0023 0.0197 | 1.81 | 8.792 | 13 |
| 142 | Y 48 | 0.0200 −0.0001 0.0001 | 1.83 | 8.848 | 13 |
| 143 | Y 48 | 0.0050 0.0194 0.0000 | 1.75 | 8.600 | 17 |
| 144 | Y 48 | 0.0022 0.0023 0.0197 | 1.84 | 9.302 | 13 |
| 145 | Y 49 | 0.0200 −0.0001 0.0001 | 1.58 | 7.902 | 13 |
| 146 | Y 49 | 0.0050 0.0194 0.0000 | 1.67 | 7.846 | 13 |
| 147 | Y 49 | 0.0022 0.0023 0.0197 | 1.72 | 8.486 | 13 |
| 148 | Y 50 | 0.0200 −0.0001 0.0001 | 1.52 | 7.953 | 13 |
| 149 | Y 50 | 0.0050 0.0194 0.0000 | 1.80 | 9.356 | 15 |
| 150 | Y 50 | 0.0022 0.0023 0.0197 | 1.72 | 8.506 | 13 |
| 151 | Y 51 | 0.0200 −0.0001 0.0001 | 1.64 | 8.280 | 16 |
| 152 | Y 51 | 0.0050 0.0194 0.0000 | 1.77 | 8.619 | 13 |
| 153 | Y 51 | 0.0022 0.0023 0.0197 | 1.88 | 9.340 | 16 |
| 154 | Y 52 | 0.0200 −0.0001 0.0001 | 1.64 | 8.083 | 15 |
| 155 | Y 52 | 0.0050 0.0194 0.0000 | 1.71 | 8.895 | 13 |
| 156 | Y 52 | 0.0022 0.0023 0.0197 | 1.92 | 9.424 | 17 |
| 157 | Y 53 | 0.0200 −0.0001 0.0001 | 1.68 | 8.385 | 16 |
| 158 | Y 53 | 0.0050 0.0194 0.0000 | 1.82 | 8.482 | 16 |
| 159 | Y 53 | 0.0022 0.0023 0.0197 | 1.78 | 8.953 | 16 |
| 160 | Y 54 | 0.0200 −0.0001 0.0001 | 1.69 | 8.110 | 17 |
| 161 | Y 54 | 0.0050 0.0194 0.0000 | 2.00 | 9.951 | 17 |
| 162 | Y 54 | 0.0022 0.0023 0.0197 | 1.82 | 8.689 | 13 |
| 163 | Y 55 | 0.0200 −0.0001 0.0001 | 1.74 | 8.869 | 13 |
| 164 | Y 55 | 0.0050 0.0194 0.0000 | 1.69 | 8.429 | 13 |
| 165 | Y 55 | 0.0022 0.0023 0.0197 | 1.99 | 9.510 | 13 |
| 166 | Y 56 | 0.0200 −0.0001 0.0001 | 1.75 | 8.463 | 15 |
| 167 | Y 56 | 0.0050 0.0194 0.0000 | 1.73 | 8.565 | 13 |
| 168 | Y 56 | 0.0022 0.0023 0.0197 | 1.72 | 8.743 | 16 |
| 169 | Ag 57 | 0.0200 −0.0001 0.0001 | 0.51 | 2.105 | 17 |
| 170 | Ag 57 | 0.0050 0.0194 0.0000 | 0.30 | 1.424 | 17 |
| 171 | Ag 57 | 0.0022 0.0023 0.0197 | 0.48 | 2.355 | 17 |
| 172 | Ag 58 | 0.0200 −0.0001 0.0001 | 0.38 | 1.829 | 13 |
| 173 | Ag 58 | 0.0050 0.0194 0.0000 | 0.38 | 1.759 | 17 |
| 174 | Ag 58 | 0.0022 0.0023 0.0197 | 0.85 | 4.158 | 17 |
| 175 | Au 59 | 0.0200 −0.0001 0.0001 | 3.07 | 15.443 | 13 |
| 176 | Au 59 | 0.0050 0.0194 0.0000 | 0.42 | 2.319 | 17 |
| 177 | Au 59 | 0.0022 0.0023 0.0197 | 0.79 | 4.549 | 17 |
| 178 | Au 60 | 0.0200 −0.0001 0.0001 | 0.31 | 1.661 | 17 |
| 179 | Au 60 | 0.0050 0.0194 0.0000 | 1.34 | 5.627 | 13 |
| 180 | Au 60 | 0.0022 0.0023 0.0197 | 2.20 | 11.412 | 16 |
| 181 | K 1 | −0.0200 0.0001 −0.0001 | 0.56 | 2.853 | 16 |
| 182 | K 1 | −0.0050 −0.0194 −0.0000 | 0.48 | 2.446 | 13 |
| 183 | K 1 | −0.0022 −0.0023 −0.0197 | 0.50 | 2.766 | 13 |
| 184 | K 2 | −0.0200 0.0001 −0.0001 | 0.56 | 2.770 | 17 |
| 185 | K 2 | −0.0050 −0.0194 −0.0000 | 0.54 | 2.494 | 13 |
| 186 | K 2 | −0.0022 −0.0023 −0.0197 | 0.59 | 2.735 | 13 |
| 187 | Br 3 | −0.0200 0.0001 −0.0001 | 0.42 | 2.123 | 13 |
| 188 | Br 3 | −0.0050 −0.0194 −0.0000 | 1.25 | 6.603 | 13 |
| 189 | Br 3 | −0.0022 −0.0023 −0.0197 | 0.44 | 2.073 | 17 |
| 190 | Br 4 | −0.0200 0.0001 −0.0001 | 0.92 | 4.297 | 13 |
| 191 | Br 4 | −0.0050 −0.0194 −0.0000 | 0.54 | 3.097 | 13 |
| 192 | Br 4 | −0.0022 −0.0023 −0.0197 | 0.52 | 2.480 | 13 |
| 193 | Br 5 | −0.0200 0.0001 −0.0001 | 0.66 | 3.779 | 17 |
| 194 | Br 5 | −0.0050 −0.0194 −0.0000 | 1.05 | 3.687 | 15 |
| 195 | Br 5 | −0.0022 −0.0023 −0.0197 | 1.28 | 7.169 | 13 |
| 196 | Br 6 | −0.0200 0.0001 −0.0001 | 0.52 | 2.660 | 13 |
| 197 | Br 6 | −0.0050 −0.0194 −0.0000 | 1.26 | 6.015 | 17 |
| 198 | Br 6 | −0.0022 −0.0023 −0.0197 | 0.18 | 1.067 | 13 |
| 199 | Br 7 | −0.0200 0.0001 −0.0001 | 0.48 | 2.460 | 13 |
| 200 | Br 7 | −0.0050 −0.0194 −0.0000 | 1.01 | 4.830 | 17 |
| 201 | Br 7 | −0.0022 −0.0023 −0.0197 | 0.96 | 4.594 | 13 |
| 202 | Br 8 | −0.0200 0.0001 −0.0001 | 1.05 | 5.180 | 17 |
| 203 | Br 8 | −0.0050 −0.0194 −0.0000 | 0.21 | 1.401 | 17 |
| 204 | Br 8 | −0.0022 −0.0023 −0.0197 | 1.38 | 5.838 | 17 |
| 205 | Br 9 | −0.0200 0.0001 −0.0001 | 0.81 | 4.172 | 15 |
| 206 | Br 9 | −0.0050 −0.0194 −0.0000 | 0.91 | 4.680 | 17 |
| 207 | Br 9 | −0.0022 −0.0023 −0.0197 | 0.91 | 4.141 | 16 |
| 208 | Br 10 | −0.0200 0.0001 −0.0001 | 1.00 | 5.231 | 17 |
| 209 | Br 10 | −0.0050 −0.0194 −0.0000 | 0.22 | 1.355 | 17 |
| 210 | Br 10 | −0.0022 −0.0023 −0.0197 | 1.06 | 5.038 | 13 |
| 211 | Br 11 | −0.0200 0.0001 −0.0001 | 0.65 | 3.521 | 17 |
| 212 | Br 11 | −0.0050 −0.0194 −0.0000 | 0.94 | 4.717 | 13 |
| 213 | Br 11 | −0.0022 −0.0023 −0.0197 | 0.82 | 4.213 | 16 |
| 214 | Br 12 | −0.0200 0.0001 −0.0001 | 1.30 | 5.352 | 17 |
| 215 | Br 12 | −0.0050 −0.0194 −0.0000 | 0.02 | 1.392 | 13 |
| 216 | Br 12 | −0.0022 −0.0023 −0.0197 | 1.32 | 5.016 | 16 |
| 217 | Br 13 | −0.0200 0.0001 −0.0001 | 0.52 | 2.536 | 13 |
| 218 | Br 13 | −0.0050 −0.0194 −0.0000 | 1.05 | 5.000 | 13 |
| 219 | Br 13 | −0.0022 −0.0023 −0.0197 | 0.84 | 5.086 | 13 |
| 220 | Br 14 | −0.0200 0.0001 −0.0001 | 0.93 | 4.611 | 16 |
| 221 | Br 14 | −0.0050 −0.0194 −0.0000 | 0.45 | 1.762 | 15 |
| 222 | Br 14 | −0.0022 −0.0023 −0.0197 | 0.77 | 4.658 | 13 |
| 223 | Br 15 | −0.0200 0.0001 −0.0001 | 0.88 | 4.036 | 13 |
| 224 | Br 15 | −0.0050 −0.0194 −0.0000 | 0.87 | 5.535 | 13 |
| 225 | Br 15 | −0.0022 −0.0023 −0.0197 | 0.31 | 1.461 | 17 |
| 226 | Br 16 | −0.0200 0.0001 −0.0001 | 0.88 | 4.453 | 13 |
| 227 | Br 16 | −0.0050 −0.0194 −0.0000 | 1.25 | 5.148 | 13 |
| 228 | Br 16 | −0.0022 −0.0023 −0.0197 | 0.28 | 1.446 | 13 |
| 229 | Br 17 | −0.0200 0.0001 −0.0001 | 0.50 | 2.300 | 15 |
| 230 | Br 17 | −0.0050 −0.0194 −0.0000 | 1.13 | 5.916 | 13 |
| 231 | Br 17 | −0.0022 −0.0023 −0.0197 | 0.63 | 2.695 | 13 |
| 232 | Br 18 | −0.0200 0.0001 −0.0001 | 1.13 | 4.490 | 13 |
| 233 | Br 18 | −0.0050 −0.0194 −0.0000 | 0.51 | 3.088 | 17 |
| 234 | Br 18 | −0.0022 −0.0023 −0.0197 | 0.72 | 3.372 | 13 |
| 235 | Br 19 | −0.0200 0.0001 −0.0001 | 0.73 | 4.297 | 15 |
| 236 | Br 19 | −0.0050 −0.0194 −0.0000 | 0.72 | 3.121 | 15 |
| 237 | Br 19 | −0.0022 −0.0023 −0.0197 | 0.48 | 2.741 | 13 |
| 238 | Br 20 | −0.0200 0.0001 −0.0001 | 0.45 | 2.319 | 16 |
| 239 | Br 20 | −0.0050 −0.0194 −0.0000 | 1.18 | 5.385 | 13 |
| 240 | Br 20 | −0.0022 −0.0023 −0.0197 | 0.45 | 2.670 | 13 |
| 241 | Br 21 | −0.0200 0.0001 −0.0001 | 0.59 | 2.788 | 17 |
| 242 | Br 21 | −0.0050 −0.0194 −0.0000 | 0.80 | 4.047 | 13 |
| 243 | Br 21 | −0.0022 −0.0023 −0.0197 | 1.19 | 5.582 | 13 |
| 244 | Br 22 | −0.0200 0.0001 −0.0001 | 1.06 | 5.128 | 15 |
| 245 | Br 22 | −0.0050 −0.0194 −0.0000 | 0.21 | 1.651 | 13 |
| 246 | Br 22 | −0.0022 −0.0023 −0.0197 | 1.28 | 5.351 | 13 |
| 247 | Br 23 | −0.0200 0.0001 −0.0001 | 0.52 | 2.676 | 13 |
| 248 | Br 23 | −0.0050 −0.0194 −0.0000 | 0.73 | 4.721 | 16 |
| 249 | Br 23 | −0.0022 −0.0023 −0.0197 | 1.48 | 5.263 | 13 |
| 250 | Br 24 | −0.0200 0.0001 −0.0001 | 0.90 | 5.212 | 13 |
| 251 | Br 24 | −0.0050 −0.0194 −0.0000 | 0.43 | 1.542 | 15 |
| 252 | Br 24 | −0.0022 −0.0023 −0.0197 | 0.96 | 5.366 | 17 |
| 253 | Br 25 | −0.0200 0.0001 −0.0001 | 0.55 | 2.648 | 13 |
| 254 | Br 25 | −0.0050 −0.0194 −0.0000 | 1.15 | 4.834 | 13 |
| 255 | Br 25 | −0.0022 −0.0023 −0.0197 | 0.45 | 4.712 | 13 |
| 256 | Br 26 | −0.0200 0.0001 −0.0001 | 1.12 | 5.388 | 13 |
| 257 | Br 26 | −0.0050 −0.0194 −0.0000 | 0.33 | 1.535 | 17 |
| 258 | Br 26 | −0.0022 −0.0023 −0.0197 | 1.04 | 5.220 | 17 |
| 259 | Br 27 | −0.0200 0.0001 −0.0001 | 0.49 | 2.554 | 17 |
| 260 | Br 27 | −0.0050 −0.0194 −0.0000 | 1.02 | 4.941 | 13 |
| 261 | Br 27 | −0.0022 −0.0023 −0.0197 | 0.83 | 4.771 | 13 |
| 262 | Br 28 | −0.0200 0.0001 −0.0001 | 0.99 | 5.030 | 13 |
| 263 | Br 28 | −0.0050 −0.0194 −0.0000 | 0.40 | 1.573 | 13 |
| 264 | Br 28 | −0.0022 −0.0023 −0.0197 | 0.79 | 4.897 | 15 |
| 265 | Br 29 | −0.0200 0.0001 −0.0001 | 0.76 | 3.522 | 13 |
| 266 | Br 29 | −0.0050 −0.0194 −0.0000 | 0.91 | 5.580 | 17 |
| 267 | Br 29 | −0.0022 −0.0023 −0.0197 | 0.36 | 1.499 | 17 |
| 268 | Br 30 | −0.0200 0.0001 −0.0001 | 0.74 | 4.019 | 13 |
| 269 | Br 30 | −0.0050 −0.0194 −0.0000 | 1.17 | 4.672 | 13 |
| 270 | Br 30 | −0.0022 −0.0023 −0.0197 | 0.25 | 1.498 | 13 |
| 271 | Br 31 | −0.0200 0.0001 −0.0001 | 1.71 | 8.686 | 13 |
| 272 | Br 31 | −0.0050 −0.0194 −0.0000 | 0.89 | 4.311 | 17 |
| 273 | Br 31 | −0.0022 −0.0023 −0.0197 | 0.22 | 2.265 | 13 |
| 274 | Br 32 | −0.0200 0.0001 −0.0001 | 0.86 | 3.850 | 13 |
| 275 | Br 32 | −0.0050 −0.0194 −0.0000 | 0.75 | 4.642 | 16 |
| 276 | Br 32 | −0.0022 −0.0023 −0.0197 | 1.25 | 6.261 | 17 |
| 277 | Br 33 | −0.0200 0.0001 −0.0001 | 0.85 | 4.393 | 13 |
| 278 | Br 33 | −0.0050 −0.0194 −0.0000 | 0.60 | 3.091 | 13 |
| 279 | Br 33 | −0.0022 −0.0023 −0.0197 | 0.52 | 2.642 | 13 |
| 280 | Br 34 | −0.0200 0.0001 −0.0001 | 1.86 | 9.825 | 13 |
| 281 | Br 34 | −0.0050 −0.0194 −0.0000 | 0.92 | 4.090 | 17 |
| 282 | Br 34 | −0.0022 −0.0023 −0.0197 | 0.23 | 1.627 | 15 |
| 283 | Br 35 | −0.0200 0.0001 −0.0001 | 0.49 | 2.424 | 13 |
| 284 | Br 35 | −0.0050 −0.0194 −0.0000 | 0.85 | 4.413 | 13 |
| 285 | Br 35 | −0.0022 −0.0023 −0.0197 | 1.21 | 5.253 | 15 |
| 286 | Br 36 | −0.0200 0.0001 −0.0001 | 0.96 | 4.757 | 15 |
| 287 | Br 36 | −0.0050 −0.0194 −0.0000 | 0.27 | 1.716 | 13 |
| 288 | Br 36 | −0.0022 −0.0023 −0.0197 | 1.07 | 4.550 | 13 |
| 289 | Br 37 | −0.0200 0.0001 −0.0001 | 0.76 | 3.663 | 13 |
| 290 | Br 37 | −0.0050 −0.0194 −0.0000 | 0.99 | 4.852 | 16 |
| 291 | Br 37 | −0.0022 −0.0023 −0.0197 | 0.92 | 4.222 | 15 |
| 292 | Br 38 | −0.0200 0.0001 −0.0001 | 1.02 | 5.251 | 15 |
| 293 | Br 38 | −0.0050 −0.0194 −0.0000 | 0.35 | 1.377 | 15 |
| 294 | Br 38 | −0.0022 −0.0023 −0.0197 | 1.18 | 5.727 | 13 |
| 295 | Br 39 | −0.0200 0.0001 −0.0001 | 0.62 | 3.119 | 13 |
| 296 | Br 39 | −0.0050 −0.0194 −0.0000 | 1.15 | 5.582 | 13 |
| 297 | Br 39 | −0.0022 −0.0023 −0.0197 | 0.93 | 4.823 | 13 |
| 298 | Br 40 | −0.0200 0.0001 −0.0001 | 1.01 | 4.809 | 15 |
| 299 | Br 40 | −0.0050 −0.0194 −0.0000 | 0.31 | 1.350 | 16 |
| 300 | Br 40 | −0.0022 −0.0023 −0.0197 | 1.03 | 5.137 | 15 |
| 301 | Br 41 | −0.0200 0.0001 −0.0001 | 0.53 | 2.617 | 13 |
| 302 | Br 41 | −0.0050 −0.0194 −0.0000 | 0.82 | 4.058 | 15 |
| 303 | Br 41 | −0.0022 −0.0023 −0.0197 | 0.94 | 4.890 | 16 |
| 304 | Br 42 | −0.0200 0.0001 −0.0001 | 1.06 | 5.221 | 16 |
| 305 | Br 42 | −0.0050 −0.0194 −0.0000 | 0.30 | 1.277 | 13 |
| 306 | Br 42 | −0.0022 −0.0023 −0.0197 | 0.96 | 5.052 | 13 |
| 307 | Br 43 | −0.0200 0.0001 −0.0001 | 0.86 | 4.122 | 17 |
| 308 | Br 43 | −0.0050 −0.0194 −0.0000 | 0.86 | 5.344 | 16 |
| 309 | Br 43 | −0.0022 −0.0023 −0.0197 | 0.33 | 1.501 | 17 |
| 310 | Br 44 | −0.0200 0.0001 −0.0001 | 0.72 | 3.951 | 17 |
| 311 | Br 44 | −0.0050 −0.0194 −0.0000 | 1.29 | 5.442 | 13 |
| 312 | Br 44 | −0.0022 −0.0023 −0.0197 | 0.37 | 1.521 | 13 |
| 313 | Y 45 | −0.0200 0.0001 −0.0001 | 1.62 | 8.037 | 13 |
| 314 | Y 45 | −0.0050 −0.0194 −0.0000 | 2.01 | 9.713 | 17 |
| 315 | Y 45 | −0.0022 −0.0023 −0.0197 | 1.77 | 8.474 | 17 |
| 316 | Y 46 | −0.0200 0.0001 −0.0001 | 1.64 | 8.477 | 13 |
| 317 | Y 46 | −0.0050 −0.0194 −0.0000 | 1.71 | 7.492 | 17 |
| 318 | Y 46 | −0.0022 −0.0023 −0.0197 | 1.82 | 9.193 | 13 |
| 319 | Y 47 | −0.0200 0.0001 −0.0001 | 1.79 | 8.584 | 17 |
| 320 | Y 47 | −0.0050 −0.0194 −0.0000 | 1.75 | 8.777 | 17 |
| 321 | Y 47 | −0.0022 −0.0023 −0.0197 | 1.70 | 8.748 | 13 |
| 322 | Y 48 | −0.0200 0.0001 −0.0001 | 1.73 | 8.910 | 13 |
| 323 | Y 48 | −0.0050 −0.0194 −0.0000 | 1.71 | 8.608 | 17 |
| 324 | Y 48 | −0.0022 −0.0023 −0.0197 | 1.90 | 9.323 | 13 |
| 325 | Y 49 | −0.0200 0.0001 −0.0001 | 1.59 | 7.924 | 13 |
| 326 | Y 49 | −0.0050 −0.0194 −0.0000 | 1.46 | 7.813 | 16 |
| 327 | Y 49 | −0.0022 −0.0023 −0.0197 | 1.69 | 8.521 | 13 |
| 328 | Y 50 | −0.0200 0.0001 −0.0001 | 1.67 | 8.008 | 13 |
| 329 | Y 50 | −0.0050 −0.0194 −0.0000 | 1.91 | 9.138 | 15 |
| 330 | Y 50 | −0.0022 −0.0023 −0.0197 | 1.68 | 8.437 | 17 |
| 331 | Y 51 | −0.0200 0.0001 −0.0001 | 1.68 | 8.261 | 17 |
| 332 | Y 51 | −0.0050 −0.0194 −0.0000 | 1.68 | 8.597 | 15 |
| 333 | Y 51 | −0.0022 −0.0023 −0.0197 | 1.86 | 9.298 | 12 |
| 334 | Y 52 | −0.0200 0.0001 −0.0001 | 1.60 | 8.094 | 17 |
| 335 | Y 52 | −0.0050 −0.0194 −0.0000 | 1.83 | 8.799 | 13 |
| 336 | Y 52 | −0.0022 −0.0023 −0.0197 | 1.87 | 9.481 | 13 |
| 337 | Y 53 | −0.0200 0.0001 −0.0001 | 1.69 | 8.397 | 13 |
| 338 | Y 53 | −0.0050 −0.0194 −0.0000 | 1.61 | 8.666 | 17 |
| 339 | Y 53 | −0.0022 −0.0023 −0.0197 | 1.83 | 9.109 | 13 |
| 340 | Y 54 | −0.0200 0.0001 −0.0001 | 1.56 | 8.096 | 13 |
| 341 | Y 54 | −0.0050 −0.0194 −0.0000 | 1.97 | 9.811 | 15 |
| 342 | Y 54 | −0.0022 −0.0023 −0.0197 | 1.66 | 8.678 | 13 |
| 343 | Y 55 | −0.0200 0.0001 −0.0001 | 1.81 | 8.859 | 15 |
| 344 | Y 55 | −0.0050 −0.0194 −0.0000 | 1.69 | 8.449 | 15 |
| 345 | Y 55 | −0.0022 −0.0023 −0.0197 | 1.80 | 9.397 | 15 |
| 346 | Y 56 | −0.0200 0.0001 −0.0001 | 1.66 | 8.538 | 13 |
| 347 | Y 56 | −0.0050 −0.0194 −0.0000 | 1.70 | 8.596 | 13 |
| 348 | Y 56 | −0.0022 −0.0023 −0.0197 | 1.81 | 8.868 | 13 |
| 349 | Ag 57 | −0.0200 0.0001 −0.0001 | 0.34 | 2.096 | 13 |
| 350 | Ag 57 | −0.0050 −0.0194 −0.0000 | 0.25 | 1.292 | 13 |
| 351 | Ag 57 | −0.0022 −0.0023 −0.0197 | 0.46 | 2.397 | 13 |
| 352 | Ag 58 | −0.0200 0.0001 −0.0001 | 0.34 | 1.734 | 17 |
| 353 | Ag 58 | −0.0050 −0.0194 −0.0000 | 0.38 | 1.930 | 13 |
| 354 | Ag 58 | −0.0022 −0.0023 −0.0197 | 0.82 | 4.217 | 13 |
| 355 | Au 59 | −0.0200 0.0001 −0.0001 | 3.09 | 15.377 | 15 |
| 356 | Au 59 | −0.0050 −0.0194 −0.0000 | 0.53 | 2.365 | 12 |
| 357 | Au 59 | −0.0022 −0.0023 −0.0197 | 1.11 | 4.813 | 13 |
| 358 | Au 60 | −0.0200 0.0001 −0.0001 | 0.35 | 1.614 | 13 |
| 359 | Au 60 | −0.0050 −0.0194 −0.0000 | 0.91 | 5.581 | 13 |
| 360 | Au 60 | −0.0022 −0.0023 −0.0197 | 2.37 | 11.402 | 17 |

## The run that the report quotes

```
DAV:   7    -0.105376166768E+04    0.40362E-02   -0.98449E-03  1056   0.910E-01    0.701E-01
DAV:   8    -0.105376171615E+04   -0.48474E-04   -0.98672E-03  1176   0.366E-01    0.357E-01
DAV:   9    -0.105376190162E+04   -0.18546E-03   -0.61701E-04  1192   0.102E-01    0.221E-01
DAV:  10    -0.105376188453E+04    0.17088E-04   -0.30715E-04   992   0.167E-01    0.672E-02
DAV:  11    -0.105376190819E+04   -0.23658E-04   -0.42905E-04  1104   0.845E-02    0.229E-02
DAV:  12    -0.105376190641E+04    0.17799E-05   -0.50268E-05   936   0.257E-02    0.153E-02
DAV:  13    -0.105376190572E+04    0.69366E-06   -0.67251E-06   616   0.216E-02
   1 F= -.10537619E+04 E0= -.10537619E+04  d E =-.141255E-30
```

```
  FREE ENERGIE OF THE ION-ELECTRON SYSTEM (eV)
  ---------------------------------------------------
  free  energy   TOTEN  =     -1053.76190572 eV

  energy  without entropy=    -1053.76190572  energy(sigma->0) =    -1053.76190572
 POSITION                                       TOTAL-FORCE (eV/Angst)
 -----------------------------------------------------------------------------------
      1.45290      0.89975      0.95538        -0.000559     -0.000789     -0.002931
     10.93071      3.49371      4.05945        -0.000314      0.003335      0.003043
     12.95776     11.54415     12.48633        -0.000166     -0.003305      0.001437
     12.54068      2.71832     13.71036         0.002227     -0.005356      0.000779
      3.31452      7.71499     12.19004        -0.004040      0.016548     -0.007830
      6.13985     10.90329     13.42957        -0.000653      0.001918     -0.001829
      9.41110      1.95170      8.93416        -0.001179      0.000041      0.003326
     11.74624      4.84729     10.63191         0.001857     -0.002846      0.009703
      5.37213      4.91203      4.47009        -0.001043     -0.002208      0.005016
      5.86716      3.14612      0.82206        -0.001303     -0.002518      0.003329
      8.59723      4.18907      6.05978        -0.003800      0.000868     -0.001807
      8.19124      5.69559      9.52840         0.008024     -0.015756      0.016447
      4.82689      6.92192      1.24591         0.001470      0.003777     -0.010441
      4.07114      5.74877     15.28867        -0.000328      0.005978     -0.010142
      7.18533      7.10358     13.00087         0.003141     -0.011550      0.001857
      8.66945      3.58864     12.86056         0.000059      0.010918     -0.001727
      9.52106      2.18360      1.62561         0.000770     -0.002482      0.003922
     12.67705      5.95295      3.30357         0.012258     -0.008220      0.002921
      2.79842     10.23588      1.64179        -0.006456      0.004561     -0.004045
      2.88939      2.22763      3.40859        -0.000409      0.005238     -0.003477
     11.12441      6.54473     14.16303         0.001233     -0.000709      0.004303
     11.57574      7.48453      0.21203         0.001869     -0.006729      0.011095
      6.82121      9.42048      9.62270        -0.001762     -0.013372      0.023356
      7.45594      7.88069      6.05524        -0.008181      0.007977     -0.004911
     10.40465      8.59593     11.01370         0.001661      0.009946     -0.026252
      9.77046     10.11854     14.58376         0.001807      0.000486     -0.001525
      6.15449     11.46634      6.46722        -0.002261      0.000955     -0.006788
      3.92917      8.59543      4.92068        -0.000597      0.005896     -0.011615
      7.02801      9.89112      2.51260         0.002471     -0.011160      0.003925
      8.49947      6.30388      2.60654        -0.002983      0.012617     -0.003637
     11.02789      7.11908      7.30472         0.142466     -0.021219      0.033974
     13.84456     10.33421      8.21206         0.003510     -0.008235     -0.000992
      1.58785      3.43250      6.88617         0.000282      0.001312      0.000339
      4.75341      6.33854      8.34196         0.161888     -0.041367      0.022323
     10.71120      9.28760      3.83854        -0.000817     -0.002881      0.008934
     13.15410     12.28201      5.24357         0.000675     -0.004885      0.009868
      5.56154      1.98595     14.59287         0.002174     -0.001085      0.003487
      9.06982     12.30843     11.12039        -0.000384      0.003551      0.001470
     10.15552     11.23646      0.57757        -0.000821      0.001649     -0.003199
      6.57228      1.21453      4.19017         0.000733      0.001366     -0.000968
      4.70962      4.13156     11.66252         0.000496      0.001420     -0.004445
      2.42011      1.30612      9.99428        -0.000529      0.002024     -0.003938
      5.50260      2.57414      7.70703         0.000143     -0.009966      0.002372
     10.02485     10.89062      7.59966        -0.003861      0.010637      0.002585
      3.77512      4.46265      2.13395         0.000191      0.003095      0.003639
     10.37953      4.49899      8.25749        -0.000875      0.020734     -0.006170
      6.28890      4.61324     13.87831         0.004123     -0.001132     -0.002552
      9.56478      6.07606     11.94785        -0.001847      0.000363      0.001852
      5.22446      8.98421      7.39969         0.001589      0.004157     -0.004440
     12.03166      9.11358     13.22928         0.003192      0.003046     -0.001867
      6.16010      7.50134      3.61301         0.001518     -0.002044     -0.000256
      9.38680      8.70757      1.44864        -0.000591      0.004001     -0.001273
      3.71876      1.52010     12.46071        -0.000409     -0.007009      0.002081
     11.74194     11.72319      2.82326        -0.003193      0.000051     -0.003261
      7.68378     11.95714      8.75931         0.002939     -0.000900     -0.004659
      7.84860      1.50840      6.64520        -0.001650     -0.000722      0.002476
     14.77902     11.97281     14.48926        -0.004742      0.000149      0.000443
      2.88932      5.45712      5.65368        -0.002409     -0.003941     -0.008537
     13.35799      6.84713      8.03867        -0.307916      0.051620     -0.053381
     13.98526      8.93759     10.18067         0.001311     -0.007849      0.008596
 -----------------------------------------------------------------------------------
    total drift:                               -0.001167     -0.000354     -0.000926
```

## Frequencies at the wave vectors that the supercell holds, in THz

Further known sources of error: the phonons' missing dipole–dipole term.
